# Inelastic neutron scattering: MnSn4HN3, polymorph F3

The nominal charges in MnSn4HN3 are Mn +2, Sn +2, H -1 and N -3.

Inelastic neutron scattering of polymorph F3: peaks of a powder's coherent one-phonon spectrum at 20 K, from the learned potential's phonons, averaged over Q from 2 to 10 1/Å
Polymorph F3 is an ensemble of orderings, and the values are those of ordering F3-4 (P1, 54 atoms) alone. It stands for 73% of the weight at 300 K, which is its own and that of any other orderings that weren't calculated and are assigned to it. It is periodic, so disorder among the sites isn't included.
A peak is a bin, 1.29 meV wide, that stands over three combined standard errors above the dip between it and any higher one. The search starts after the first bin that lies wholly above 0.1 THz, and at most the ten highest are listed.
| Energy (meV) | THz | S (fm² per meV and atom) | Standard error of S over ten batches of directions |
| --- | --- | --- | --- |
| 8.4 | 2.03 | 0.1754 | ±0.0027 |
| 16.2 | 3.91 | 0.0888 | ±0.0007 |
| 22.6 | 5.47 | 0.0447 | ±0.0007 |
| 47.2 | 11.42 | 0.0606 | ±0.0016 |
| 55.0 | 13.29 | 0.0999 | ±0.0015 |
| 60.1 | 14.54 | 0.1372 | ±0.0012 |
| 62.7 | 15.17 | 0.0883 | ±0.0011 |
| 66.6 | 16.11 | 0.0933 | ±0.0005 |
| 71.8 | 17.36 | 0.0616 | ±0.0011 |
| 83.4 | 20.17 | 0.0489 | ±0.0010 |

Limits and warnings
The bars cover the sampling alone. Incoherent scattering, absorption, scattering by several phonons and the modes' widths are left out, as is which Q and E an instrument can reach.
With the force constants interpolated between the supercell's own wave vectors, ordering F3-4 has imaginary modes down to 0.54i THz, which are left out of any sum that meets them. At q = (0, 1/2, 0) in the conventional cell's reciprocal axes, interpolation gives 0.54i THz, and a supercell that holds that wave vector gives 0.52i THz. So the structure may distort when cold, and values that hang on the lowest modes are unsure.
With the force constants interpolated between the supercell's own wave vectors, ordering F3-12 has imaginary modes down to 0.36i THz, which are left out of any sum that meets them. At q = (−1/21, −3/7, −8/21) in the conventional cell's reciprocal axes, interpolation gives 0.36i THz, and a supercell that holds that wave vector gives 0.34i THz. So the structure may distort when cold, and values that hang on the lowest modes are unsure.
In ordering F3-4 41% of the rms force at 100 K isn't harmonic, so its values at that temperature and above are rough.
In ordering F3-12 40% of the rms force at 100 K isn't harmonic, so its values at that temperature and above are rough.
No separate long-range electric term is added to the phonons, so the splitting of longitudinal from transverse optical modes is missing at Γ and rough near it.
The potential has no spins, and magnetic scattering is left out.
Ordinary hydrogen scatters mostly incoherently, so a measured spectrum would follow its own motion instead.

Wall time and hardware
The phonons, the pair distributions and the neutron spectra together, in the learned potential, for ordering F3-4 (54 atoms in the cell): 85 s on one H100 and 20 CPU cores, both shared with up to five other calculations.
The phonons, the pair distributions and the neutron spectra together, in the learned potential, for ordering F3-12 (54 atoms in the cell): 90 s on one H100 and 20 CPU cores, both shared with up to five other calculations.
